# A search for hops corrected by DFT for F1-1: Sr3Sn2Mo7O28

Its self-consistent runs
| Program | Functional | Cutoff (eV) | Cell | Å³/atom | k-points | Energy (eV) | Pressure (GPa) | Largest force (eV/Å) |
| --- | --- | --- | --- | --- | --- | --- | --- | --- |
| VASP | r2scan+rvv10 (charge +2) | 600 | Sr6Sn4Mo14O55 | 13.017 | 1 | −1099.02552 | −5.067 | 4.0688 |
| VASP | r2scan+rvv10 (charge +2) | 600 | Sr6Sn4Mo14O55 | 13.017 | 1 | −1099.70429 | −3.638 | 2.8044 |
| VASP | r2scan+rvv10 (charge +2) | 600 | Sr6Sn4Mo14O55 | 13.017 | 1 | −1099.78802 | −3.642 | 1.5541 |
| VASP | r2scan+rvv10 (charge +2) | 600 | Sr6Sn4Mo14O55 | 13.017 | 1 | −1099.94502 | −3.877 | 0.8162 |
| VASP | r2scan+rvv10 (charge +2) | 600 | Sr6Sn4Mo14O55 | 13.017 | 1 | −1099.98287 | −3.624 | 0.2525 |
| VASP | r2scan+rvv10 (charge +2) | 600 | Sr6Sn4Mo14O55 | 13.017 | 1 | −1098.59178 | −5.150 | 3.5517 |
| VASP | r2scan+rvv10 (charge +2) | 600 | Sr6Sn4Mo14O55 | 13.017 | 1 | −1099.36945 | −4.602 | 1.4869 |
| VASP | r2scan+rvv10 (charge +2) | 600 | Sr6Sn4Mo14O55 | 13.017 | 1 | −1099.49111 | −4.172 | 1.0063 |
| VASP | r2scan+rvv10 (charge +2) | 600 | Sr6Sn4Mo14O55 | 13.017 | 1 | −1099.55126 | −4.104 | 0.9883 |
| VASP | r2scan+rvv10 (charge +2) | 600 | Sr6Sn4Mo14O55 | 13.017 | 1 | −1099.62696 | −4.496 | 0.5249 |
| VASP | r2scan+rvv10 (charge +2) | 600 | Sr6Sn4Mo14O55 | 13.017 | 1 | −1099.68172 | −4.530 | 0.8376 |
| VASP | r2scan+rvv10 (charge +2) | 600 | Sr6Sn4Mo14O55 | 13.017 | 1 | −1099.75478 | −4.406 | 1.0835 |
| VASP | r2scan+rvv10 (charge +2) | 600 | Sr6Sn4Mo14O55 | 13.017 | 1 | −1099.82646 | −4.114 | 0.8262 |
| VASP | r2scan+rvv10 (charge +2) | 600 | Sr6Sn4Mo14O55 | 13.017 | 1 | −1099.88653 | −4.027 | 0.9126 |
| VASP | r2scan+rvv10 (charge +2) | 600 | Sr6Sn4Mo14O55 | 13.017 | 1 | −1099.93717 | −3.876 | 0.3823 |
| VASP | r2scan+rvv10 (charge +2) | 600 | Sr6Sn4Mo14O55 | 13.017 | 1 | −1099.92520 | −3.886 | 1.3573 |
| VASP | r2scan+rvv10 (charge +2) | 600 | Sr6Sn4Mo14O55 | 13.017 | 1 | −1097.92389 | −3.662 | 3.4607 |
| VASP | r2scan+rvv10 (charge +2) | 600 | Sr6Sn4Mo14O55 | 13.017 | 1 | −1098.67898 | −3.271 | 1.1199 |
| VASP | r2scan+rvv10 (charge +2) | 600 | Sr6Sn4Mo14O55 | 13.017 | 1 | −1098.76276 | −2.557 | 1.1569 |
| VASP | r2scan+rvv10 (charge +2) | 600 | Sr6Sn4Mo14O55 | 13.017 | 1 | −1098.81764 | −2.753 | 0.3570 |
| VASP | r2scan+rvv10 (charge +2) | 600 | Sr6Sn4Mo14O55 | 13.017 | 1 | −1098.82166 | −2.759 | 0.3600 |
| VASP | r2scan+rvv10 (charge +2) | 600 | Sr6Sn4Mo14O55 | 13.017 | 1 | −1097.74385 | −4.014 | 3.3801 |
| VASP | r2scan+rvv10 (charge +2) | 600 | Sr6Sn4Mo14O55 | 13.017 | 1 | −1098.39466 | −3.747 | 0.9953 |
| VASP | r2scan+rvv10 (charge +2) | 600 | Sr6Sn4Mo14O55 | 13.017 | 1 | −1098.50940 | −2.908 | 0.8651 |
| VASP | r2scan+rvv10 (charge +2) | 600 | Sr6Sn4Mo14O55 | 13.017 | 1 | −1098.54641 | −3.163 | 0.3949 |
| VASP | r2scan+rvv10 (charge +2) | 600 | Sr6Sn4Mo14O55 | 13.017 | 1 | −1098.55779 | −3.326 | 0.6406 |
| VASP | r2scan+rvv10 (charge +2) | 600 | Sr6Sn4Mo14O55 | 13.017 | 1 | −1097.70711 | −3.636 | 2.6737 |
| VASP | r2scan+rvv10 (charge +2) | 600 | Sr6Sn4Mo14O55 | 13.017 | 1 | −1098.51607 | −2.605 | 0.7178 |
| VASP | r2scan+rvv10 (charge +2) | 600 | Sr6Sn4Mo14O55 | 13.017 | 1 | −1098.57650 | −2.467 | 0.3787 |
| VASP | r2scan+rvv10 (charge +2) | 600 | Sr6Sn4Mo14O55 | 13.017 | 1 | −1098.60465 | −2.563 | 0.1276 |
| VASP | r2scan+rvv10 (charge +2) | 600 | Sr6Sn4Mo14O55 | 13.017 | 1 | −1098.62059 | −2.624 | 0.1756 |
| VASP | r2scan+rvv10 (charge +2) | 600 | Sr6Sn4Mo14O55 | 13.017 | 1 | −1097.89921 | −3.960 | 2.9557 |
| VASP | r2scan+rvv10 (charge +2) | 600 | Sr6Sn4Mo14O55 | 13.017 | 1 | −1098.61357 | −3.415 | 0.8733 |
| VASP | r2scan+rvv10 (charge +2) | 600 | Sr6Sn4Mo14O55 | 13.017 | 1 | −1098.68196 | −3.078 | 0.4342 |
| VASP | r2scan+rvv10 (charge +2) | 600 | Sr6Sn4Mo14O55 | 13.017 | 1 | −1098.69542 | −3.123 | 0.3187 |
| VASP | r2scan+rvv10 (charge +2) | 600 | Sr6Sn4Mo14O55 | 13.017 | 1 | −1098.19840 | −3.859 | 3.3557 |
| VASP | r2scan+rvv10 (charge +2) | 600 | Sr6Sn4Mo14O55 | 13.017 | 1 | −1098.96157 | −2.418 | 2.9095 |
| VASP | r2scan+rvv10 (charge +2) | 600 | Sr6Sn4Mo14O55 | 13.017 | 1 | −1099.06271 | −2.712 | 1.4021 |
| VASP | r2scan+rvv10 (charge +2) | 600 | Sr6Sn4Mo14O55 | 13.017 | 1 | −1099.09195 | −2.709 | 0.2100 |
| VASP | r2scan+rvv10 (charge +2) | 600 | Sr6Sn4Mo14O55 | 13.017 | 1 | −1099.10180 | −2.726 | 0.2456 |
